# The exfoliation calculation for S3: Cr2Se2O7

Its self-consistent runs, the preliminary ones and those for corrections included. Energies and band edges depend on the cutoff and k-points, and different programs and functionals share no zero
| Program | Functional | Cutoff (eV) | Cell | Å³/atom | k-points | Energy (eV) | Pressure (GPa) | Largest force (eV/Å) |
| --- | --- | --- | --- | --- | --- | --- | --- | --- |
| VASP | r2scan+rvv10 (spin) | 600 | Cr4Se4O14 | 12.570 | 31 | −237.17491 | 0.038 | 0.0259 |
| VASP | r2scan+rvv10 (spin) | 600 | Cr4Se4O14 | 32.228 | 8 | −236.14810 | −0.305 | 1.1957 |
| VASP | r2scan+rvv10 (spin) | 600 | Cr4Se4O14 | 32.228 | 8 | −236.25612 | 0.005 | 0.0122 |
| VASP | r2scan+rvv10 (spin) | 600 | Cr4Se4O14 | 31.970 | 8 | −236.25282 | 0.146 | 0.0042 |
| VASP | r2scan+rvv10 (spin) | 600 | Cr4Se4O14 | 32.485 | 8 | −236.24941 | −0.178 | 0.0162 |
| VASP | r2scan+rvv10 (spin) | 600 | Cr4Se4O14 | 32.227 | 8 | −236.25350 | −0.019 | 0.0046 |
| VASP | r2scan+rvv10 (spin) | 600 | Cr4Se4O14 | 32.202 | 8 | −236.25678 | 0.002 | 0.0104 |
| VASP | r2scan+rvv10 (spin) | 600 | Cr4Se4O14 | 12.570 | 31 | −237.16269 | 0.106 | 0.0870 |
| VASP | r2scan+rvv10 (spin) | 600 | Cr4Se4O14 | 12.570 | 31 | −237.15366 | 0.220 | 0.3202 |
| VASP | r2scan+rvv10 (spin) | 600 | Cr4Se4O14 | 12.380 | 31 | −236.17778 | 0.621 | 1.7343 |
| VASP | r2scan+rvv10 (spin) | 600 | Cr4Se4O14 | 12.808 | 31 | −237.15432 | −0.304 | 0.1772 |
| VASP | r2scan+rvv10 (spin) | 600 | Cr4Se4O14 | 13.069 | 31 | −236.60670 | −0.669 | 1.3500 |
| VASP | r2scan+rvv10 (spin) | 600 | Cr4Se4O14 | 13.308 | 31 | −236.62495 | −0.838 | 1.2779 |
